# A search for the voltage window for F1-1: Nb2V6SnO21

Its self-consistent runs, the preliminary ones and those for corrections included. Energies and band edges depend on the cutoff and k-points, and different programs and functionals share no zero
| Program | Functional | Cutoff (eV) | Cell | Å³/atom | k-points | Energy (eV) | Pressure (GPa) | Largest force (eV/Å) |
| --- | --- | --- | --- | --- | --- | --- | --- | --- |
| VASP | r2scan+rvv10 (spin) | 500 | Sn2O4 | 12.091 | 15 | −83.33456 |  | 0.0493 |
| VASP | r2scan+rvv10 | 600 | Sn2O4 | 12.034 | 12 | −83.33603 | −0.226 | 0.0032 |
| VASP | r2scan+rvv10 | 600 | Sn2O4 | 12.034 | 42 | −83.34061 | −0.148 | 0.0051 |
| VASP | r2scan+rvv10 (spin) | 500 | V2O4 | 9.779 | 15 | −70.80992 |  | 0.0015 |
| VASP | r2scan+rvv10 (spin) | 600 | V2O4 | 9.656 | 24 | −70.82915 | 0.282 | 0.0129 |
| VASP | r2scan+rvv10 | 500 | V2O4 | 9.656 | 36 | −70.33132 |  | 0.1467 |
| VASP | r2scan+rvv10 (spin) | 500 | V2O4 | 9.656 | 36 | −70.79242 |  | 0.0370 |
| VASP | r2scan+rvv10 (spin) | 500 | V2O4 | 9.656 | 36 | −70.51815 |  | 0.0458 |
| VASP | r2scan+rvv10 (spin) | 500 | V4O8 | 9.656 | 20 | −141.09201 |  | 0.5440 |
| VASP | r2scan+rvv10 (spin) | 500 | V4O8 | 9.656 | 28 | −141.24445 |  | 0.0790 |
| VASP | r2scan+rvv10 (spin) | 500 | V4O8 | 9.656 | 18 | −141.09711 |  | 0.5009 |
| VASP | r2scan+rvv10 (spin) | 500 | V2O4 | 9.656 | 36 | −70.79461 |  | 0.0437 |
| VASP | r2scan+rvv10 (spin) | 600 | V4O8 | 9.644 | 15 | −141.08275 | 0.143 | 0.0160 |
| VASP | r2scan+rvv10 (spin) | 600 | V2O4 | 9.656 | 90 | −70.82967 | 0.249 | 0.0399 |
| VASP | r2scan+rvv10 (spin) | 600 | V4O8 | 9.644 | 50 | −141.08180 | 0.193 | 0.0175 |
| VASP | r2scan+rvv10 (spin) | 600 | V4O8 | 9.704 | 15 | −141.38358 | 0.291 | 0.0305 |
| VASP | r2scan+rvv10 (spin) | 600 | V4O8 | 9.704 | 30 | −141.38592 | 0.295 | 0.0263 |
| VASP | r2scan+rvv10 (spin) | 500 | V4O10 | 18.057 | 10 | −154.86700 |  | 1.0012 |
| VASP | r2scan+rvv10 | 600 | V4O10 | 12.312 | 6 | −155.91016 | −0.062 | 0.0277 |
| VASP | r2scan+rvv10 | 600 | V4O10 | 12.323 | 8 | −155.91114 | −0.015 | 0.0072 |
| VASP | r2scan+rvv10 | 600 | V4O10 | 12.323 | 33 | −155.91135 | 0.028 | 0.0100 |
| VASP | r2scan+rvv10 (spin) | 500 | Nb2V2O10 | 13.698 | 8 | −179.35184 |  | 0.7982 |
| VASP | r2scan+rvv10 | 600 | Nb2V2O10 | 12.804 | 7 | −179.56826 | −0.214 | 0.0216 |
| VASP | r2scan+rvv10 | 600 | Nb2V2O10 | 12.804 | 26 | −179.57915 | −0.222 | 0.0315 |
| VASP | r2scan+rvv10 (spin) | 500 | Nb4O10 | 12.142 | 13 | −202.45600 |  | 0.1552 |
| VASP | r2scan+rvv10 | 600 | Nb4O10 | 11.909 | 12 | −202.52279 | 0.045 | 0.0133 |
| VASP | r2scan+rvv10 | 600 | Nb4O10 | 11.909 | 37 | −202.52127 | 0.050 | 0.0117 |
| VASP | r2scan+rvv10 (spin) | 500 | Li4V8O20 | 11.828 | 8 | −341.82866 |  | 0.5570 |
| VASP | r2scan+rvv10 (spin) | 600 | Li4V8O20 | 11.570 | 8 | −342.11707 | 0.001 | 0.0110 |
| VASP | r2scan+rvv10 (spin) | 600 | Li4V8O20 | 11.570 | 22 | −342.11892 | −0.019 | 0.0102 |
| VASP | r2scan+rvv10 | 500 | Li4V8O20 | 11.570 | 12 | −340.11831 |  | 0.8253 |
| VASP | r2scan+rvv10 (spin) | 500 | Li4V8O20 | 11.570 | 12 | −341.96159 |  | 0.0290 |
| VASP | r2scan+rvv10 (spin) | 500 | Li4V8O20 | 11.570 | 12 | −341.95676 |  | 0.0554 |
| VASP | r2scan+rvv10 (spin) | 500 | Li4V8O20 | 11.570 | 12 | −341.96851 |  | 0.0308 |
| VASP | r2scan+rvv10 (spin) | 600 | Li4V8O20 | 11.570 | 16 | −342.12519 | −0.080 | 0.0135 |
| VASP | r2scan+rvv10 (spin) | 500 | Sn12O24 | 12.013 | 6 | −499.65001 |  | 0.0406 |
| VASP | r2scan+rvv10 | 600 | Sn12O24 | 11.934 | 6 | −499.66321 | 0.078 | 0.0116 |
| VASP | r2scan+rvv10 | 600 | Sn12O24 | 11.934 | 18 | −499.67825 | 0.068 | 0.0100 |
| VASP | r2scan+rvv10 (spin) | 500 | V2O4 | 9.792 | 20 | −70.80802 |  | 0.0071 |
| VASP | r2scan+rvv10 (spin) | 600 | V2O4 | 9.671 | 35 | −70.82908 | −0.099 | 0.0090 |
| VASP | r2scan+rvv10 | 500 | V2O4 | 9.671 | 52 | −70.32612 |  | 0.0053 |
| VASP | r2scan+rvv10 (spin) | 500 | V2O4 | 9.671 | 52 | −70.78714 |  | 0.0175 |
| VASP | r2scan+rvv10 (spin) | 500 | V2O4 | 9.671 | 52 | −70.46719 |  | 0.0710 |
| VASP | r2scan+rvv10 (spin) | 500 | V4O8 | 9.671 | 30 | −141.09728 |  | 0.4043 |
| VASP | r2scan+rvv10 (spin) | 500 | V2O4 | 9.671 | 54 | −70.79001 |  | 0.0583 |
| VASP | r2scan+rvv10 (spin) | 500 | V4O8 | 9.671 | 40 | −141.23201 |  | 0.0450 |
| VASP | r2scan+rvv10 (spin) | 500 | V4O8 | 9.671 | 27 | −141.10812 |  | 0.3626 |
| VASP | r2scan+rvv10 (spin) | 500 | V2O4 | 9.671 | 54 | −70.79463 |  | 0.0489 |
| VASP | r2scan+rvv10 (spin) | 600 | V2O4 | 9.671 | 141 | −70.83120 | −0.156 | 0.0786 |
| VASP | r2scan+rvv10 (spin) | 500 | Li4Nb12O32 | 11.593 | 5 | −651.44331 |  | 0.1449 |
| VASP | r2scan+rvv10 | 600 | Li4Nb12O32 | 11.323 | 5 | −651.72094 | 0.087 | 0.0275 |
| VASP | r2scan+rvv10 | 600 | Li4Nb12O32 | 11.323 | 15 | −651.72258 | 0.147 | 0.0272 |
| VASP | r2scan+rvv10 (spin) | 500 | Li2V6O16 | 11.198 | 8 | −256.18742 |  | 0.8957 |
| VASP | r2scan+rvv10 | 600 | Li2V6O16 | 11.005 | 6 | −256.37778 | −0.101 | 0.0340 |
| VASP | r2scan+rvv10 | 600 | Li2V6O16 | 11.005 | 28 | −256.37701 | −0.106 | 0.0320 |
| VASP | r2scan+rvv10 (spin) | 500 | V2O4 | 9.738 | 25 | −70.80844 |  | 0.0448 |
| VASP | r2scan+rvv10 (spin) | 600 | V2O4 | 9.658 | 46 | −70.82906 | 0.191 | 0.0169 |
| VASP | r2scan+rvv10 | 500 | V2O4 | 9.658 | 70 | −70.33059 |  | 0.1477 |
| VASP | r2scan+rvv10 (spin) | 500 | V2O4 | 9.658 | 70 | −70.79242 |  | 0.0377 |
| VASP | r2scan+rvv10 (spin) | 500 | V2O4 | 9.658 | 70 | −70.51823 |  | 0.0514 |
| VASP | r2scan+rvv10 (spin) | 500 | V4O8 | 9.658 | 40 | −141.09344 |  | 0.5473 |
| VASP | r2scan+rvv10 (spin) | 500 | V4O8 | 9.658 | 35 | −141.24414 |  | 0.0793 |
| VASP | r2scan+rvv10 (spin) | 500 | V4O8 | 9.658 | 35 | −141.10622 |  | 0.3351 |
| VASP | r2scan+rvv10 (spin) | 600 | V4O8 | 9.713 | 26 | −141.38625 | 0.043 | 0.0044 |
| VASP | r2scan+rvv10 (spin) | 600 | V2O4 | 9.658 | 216 | −70.83079 | 0.137 | 0.0512 |
| VASP | r2scan+rvv10 (spin) | 600 | V4O8 | 9.713 | 65 | −141.38600 | 0.054 | 0.0058 |
| VASP | r2scan+rvv10 (spin) | 500 | Li2Nb2O6 | 10.530 | 13 | −122.97989 |  | 0.0737 |
| VASP | r2scan+rvv10 | 600 | Li2Nb2O6 | 10.457 | 6 | −123.00228 | −0.008 | 0.0150 |
| VASP | r2scan+rvv10 | 600 | Li2Nb2O6 | 10.457 | 32 | −123.00378 | −0.025 | 0.0209 |
